# Excerpts of the DFT runs: BaSr2Br3Cl3

Calculated with VASP (r²SCAN+rVV10).

The nominal charges in BaSr2Br3Cl3 are Ba +2, Sr +2, Br -1 and Cl -1.

VASP, the last line of OSZICAR for every state that had DFT:
polymorph F1, state F1-1, 36 atoms: 1 F= -.59008907E+03 E0= -.59008907E+03  d E =-.203393E-12
    E0 / atoms = -590.08907 / 36 = -16.39136 eV
polymorph F1, state F1-22, 36 atoms: 1 F= -.59006524E+03 E0= -.59006524E+03  d E =-.611814E-11
    E0 / atoms = -590.06524 / 36 = -16.39070 eV
polymorph F2, state F2-1, 18 atoms: 1 F= -.29498090E+03 E0= -.29498090E+03  d E =-.850847E-22
    E0 / atoms = -294.98090 / 18 = -16.38783 eV
polymorph F3, state F3-1, 9 atoms: 1 F= -.14747888E+03 E0= -.14747888E+03  d E =-.118809E-23
    E0 / atoms = -147.47888 / 9 = -16.38654 eV
polymorph F2, state F2-9, 18 atoms: 1 F= -.29492460E+03 E0= -.29492460E+03  d E =-.410381E-13
    E0 / atoms = -294.92460 / 18 = -16.38470 eV
polymorph F3, state F3-11, 36 atoms: 1 F= -.58984517E+03 E0= -.58984517E+03  d E =-.333933E-35
    E0 / atoms = -589.84517 / 36 = -16.38459 eV
polymorph F1, state F1-100, 36 atoms: 1 F= -.58982173E+03 E0= -.58982173E+03  d E =-.328192E-13
    E0 / atoms = -589.82173 / 36 = -16.38394 eV
polymorph F1, state F1-552, 36 atoms: 1 F= -.58959320E+03 E0= -.58959320E+03  d E =-.256844E-12
    E0 / atoms = -589.59320 / 36 = -16.37759 eV
polymorph F4, state F4-1, 18 atoms: 1 F= -.29478401E+03 E0= -.29478401E+03  d E =-.413068E-11
    E0 / atoms = -294.78401 / 18 = -16.37689 eV
polymorph F2, state F2-160, 36 atoms: 1 F= -.58956064E+03 E0= -.58956064E+03  d E =-.844942E-32
    E0 / atoms = -589.56064 / 36 = -16.37668 eV
polymorph F3, state F3-223, 36 atoms: 1 F= -.58949533E+03 E0= -.58949533E+03  d E =-.699295E-27
    E0 / atoms = -589.49533 / 36 = -16.37487 eV
polymorph F3, state F3-307, 36 atoms: 1 F= -.58934525E+03 E0= -.58934525E+03  d E =-.283308E-18
    E0 / atoms = -589.34525 / 36 = -16.37070 eV
polymorph F2, state F2-269, 36 atoms: 1 F= -.58934230E+03 E0= -.58934230E+03  d E =-.686027E-12
    E0 / atoms = -589.34230 / 36 = -16.37062 eV
polymorph F1, state F1-1030, 36 atoms: 1 F= -.58926684E+03 E0= -.58926684E+03  d E =-.931074E-26
    E0 / atoms = -589.26684 / 36 = -16.36852 eV
polymorph F2, state F2-404, 36 atoms: 1 F= -.58915392E+03 E0= -.58915392E+03  d E =-.117133E-35
    E0 / atoms = -589.15392 / 36 = -16.36539 eV
polymorph F3, state F3-484, 36 atoms: 1 F= -.58914736E+03 E0= -.58914736E+03  d E =-.183120E-19
    E0 / atoms = -589.14736 / 36 = -16.36520 eV
polymorph F3, state F3-547, 36 atoms: 1 F= -.58908968E+03 E0= -.58908968E+03  d E =-.130462E-32
    E0 / atoms = -589.08968 / 36 = -16.36360 eV
polymorph F2, state F2-446, 36 atoms: 1 F= -.58907371E+03 E0= -.58907371E+03  d E =-.304874E-28
    E0 / atoms = -589.07371 / 36 = -16.36316 eV
polymorph F1, state F1-1777, 36 atoms: 1 F= -.58897278E+03 E0= -.58897278E+03  d E =-.512188E-35
    E0 / atoms = -588.97278 / 36 = -16.36035 eV
polymorph S1433, state S1433, 36 atoms: 1 F= -.58882243E+03 E0= -.58882243E+03  d E =-.215502E-28
    E0 / atoms = -588.82243 / 36 = -16.35618 eV
polymorph F4, state F4-553, 36 atoms: 1 F= -.58871408E+03 E0= -.58871408E+03  d E =-.118536E-30
    E0 / atoms = -588.71408 / 36 = -16.35317 eV
polymorph S1540, state S1540, 18 atoms: 1 F= -.29430825E+03 E0= -.29430825E+03  d E =-.763880E-28
    E0 / atoms = -294.30825 / 18 = -16.35046 eV
polymorph S1468, state S1489, 36 atoms: 1 F= -.58860396E+03 E0= -.58860396E+03  d E =-.210499E-25
    E0 / atoms = -588.60396 / 36 = -16.35011 eV
polymorph F1, state F1-SQS, 36 atoms: 1 F= -.58852536E+03 E0= -.58852536E+03  d E =-.608598E-27
    E0 / atoms = -588.52536 / 36 = -16.34793 eV
The same for the competing phases that are in no reaction up to 1200 K:
Cl2Sr, 12 atoms: 1 F= -.15910289E+03 E0= -.15910289E+03  d E =-.417777E-15
    E0 / atoms = -159.10289 / 12 = -13.25857 eV
Br2Sr (a lone molecule), 3 atoms: 1 F= -.49567559E+02 E0= -.49567559E+02  d E =-.482600E-18
    E0 / atoms = -49.56756 / 3 = -16.52252 eV

VASP's OSZICAR for state F1-22:
       N       E                     dE             d eps       ncg     rms          rms(c)
DAV:   1    -0.590033316816E+03   -0.59003E+03   -0.69585E+00  4935   0.735E+00    0.229E+01
DAV:   2    -0.590068860352E+03   -0.35544E-01   -0.44777E-01  7770   0.264E+00    0.154E+01
DAV:   3    -0.590071460951E+03   -0.26006E-02   -0.14937E-01  7425   0.108E+00    0.731E+00
DAV:   4    -0.590064582990E+03    0.68780E-02   -0.58196E-02  5970   0.653E-01    0.225E+00
DAV:   5    -0.590065270824E+03   -0.68783E-03   -0.51192E-03  6885   0.204E-01    0.153E-01
DAV:   6    -0.590065260088E+03    0.10736E-04   -0.46167E-04  7665   0.551E-02    0.251E-01
DAV:   7    -0.590065242213E+03    0.17875E-04   -0.68895E-05  5970   0.257E-02    0.114E-01
DAV:   8    -0.590065237998E+03    0.42144E-05   -0.14260E-05  4815   0.127E-02
   1 F= -.59006524E+03 E0= -.59006524E+03  d E =-.174716E-30

VASP's OUTCAR for state F1-22, positions and forces, with the atoms in the order Cl Cl Cl Cl Cl Cl Cl Cl Cl Cl Cl Cl Br Br Br Br Br Br Br Br Br Br Br Br Sr Sr Sr Sr Sr Sr Sr Sr Ba Ba Ba Ba:
 POSITION                                       TOTAL-FORCE (eV/Angst)
 -----------------------------------------------------------------------------------
      4.21174      4.15854      3.66302         0.003489     -0.003134     -0.003024
      1.53992      0.32129      0.61805        -0.006039     -0.004479     -0.002476
     -1.49546      8.14235      3.06710         0.005413      0.005981      0.001963
      4.97398      4.38653      0.10022        -0.004758      0.004799      0.004212
     -0.33495      1.05081     10.84547         0.007641     -0.012205     -0.002017
      6.31107     -2.82252      7.95466        -0.006687     -0.005286     -0.000600
      3.17040      4.79189     10.43349         0.001890      0.005102      0.003428
      0.52650      1.00631      7.54774        -0.005985      0.011815      0.002605
     -2.66990      2.53170      7.21519         0.007503     -0.006840     -0.002783
      3.94843     -1.18975      4.31451        -0.005413     -0.006343     -0.006402
      0.84024      6.53669      6.62763         0.007174      0.008532      0.003525
      7.35267      2.57829      3.78113        -0.004318      0.008668      0.001973
      4.99729      0.96182      1.68242         0.004527      0.006104      0.003114
      0.84845      5.39537      3.26033        -0.005934      0.006209      0.003844
     -0.77117      3.13581      0.34284         0.001136      0.000478      0.002715
      4.21094      7.49189      2.06331        -0.001590     -0.001863     -0.002796
      0.42549     -2.24354      8.95596         0.002193      0.000171      0.004726
      5.47991      2.10352     10.58048        -0.002646      0.004480      0.006070
      3.94327     -0.01432      7.72565         0.007281     -0.014631     -0.007816
     -0.31061      4.25759      9.39207        -0.000906      0.000624     -0.000807
      7.36695     -0.62953      5.32944         0.003865      0.002443     -0.000970
      3.18334      3.70604      7.03195        -0.005416      0.002762     -0.002023
      1.61969      1.48644      4.11290         0.004262     -0.003422     -0.003692
     -2.61145      5.89972      5.74311        -0.002625     -0.003403     -0.002801
      3.42680      6.64467      5.13160        -0.000514      0.013681      0.001863
      1.35018     -1.31716      5.89720        -0.004509     -0.006402      0.006340
      1.05888      8.22468      1.46788         0.004283      0.001749     -0.009724
     -2.08017      0.01023      8.66225        -0.002412     -0.001894      0.006963
      8.17373      0.20674      2.22559        -0.002025     -0.004232      0.003682
     -3.48822      4.95599      8.80672         0.006494      0.000464     -0.008827
      2.28400      2.05342      9.68734         0.002096     -0.000322     -0.005671
      4.78359      1.59234      5.02328        -0.001377     -0.004431      0.003430
      3.66236     -2.93508      9.56930        -0.005893     -0.005947      0.010097
      6.82150      5.27297      2.36503         0.002033     -0.000111     -0.007985
      2.40513      3.21175      1.32471        -0.003771     -0.000423      0.008521
     -0.02231      3.64012      6.03526         0.001538      0.001306     -0.008658
 -----------------------------------------------------------------------------------
    total drift:                                0.001752      0.000647      0.001310
